# Phonons of Zn2H3NO6 in DFT: Cs2KZn6H12Au3N6O30

Calculated with VASP (r²SCAN+rVV10) and phonopy.

## The displacements

| Run | Atom | Displacement (Å) | Energy above the undisplaced cell (meV) | Restoring force over displacement (eV/Å²) | Electronic steps |
| --- | --- | --- | --- | --- | --- |
| 1 | H 1 | 0.0115 0.0101 −0.0130 | 5.20 | 26.655 | 13 |
| 2 | H 1 | −0.0111 0.0107 0.0127 | 2.93 | 13.955 | 13 |
| 3 | H 1 | 0.0127 −0.0095 0.0122 | 5.09 | 24.552 | 13 |
| 4 | H 9 | 0.0115 0.0101 −0.0130 | 5.08 | 24.968 | 13 |
| 5 | H 9 | −0.0111 0.0107 0.0127 | 1.34 | 6.661 | 13 |
| 6 | H 9 | 0.0127 −0.0095 0.0122 | 6.09 | 31.324 | 13 |
| 7 | H 17 | 0.0115 0.0101 −0.0130 | 2.60 | 12.988 | 13 |
| 8 | H 17 | −0.0111 0.0107 0.0127 | 5.05 | 24.722 | 12 |
| 9 | H 17 | 0.0127 −0.0095 0.0122 | 2.21 | 10.648 | 13 |
| 10 | N 25 | 0.0115 0.0101 −0.0130 | 13.11 | 65.244 | 13 |
| 11 | N 25 | −0.0111 0.0107 0.0127 | 14.19 | 69.801 | 13 |
| 12 | N 25 | 0.0127 −0.0095 0.0122 | 9.57 | 47.749 | 13 |
| 13 | O 33 | 0.0115 0.0101 −0.0130 | 4.61 | 22.197 | 13 |
| 14 | O 33 | −0.0111 0.0107 0.0127 | 7.02 | 35.046 | 13 |
| 15 | O 33 | 0.0127 −0.0095 0.0122 | 3.23 | 16.731 | 12 |
| 16 | O 41 | 0.0115 0.0101 −0.0130 | 7.66 | 37.268 | 13 |
| 17 | O 41 | −0.0111 0.0107 0.0127 | 6.50 | 33.737 | 13 |
| 18 | O 41 | 0.0127 −0.0095 0.0122 | 2.45 | 11.773 | 13 |
| 19 | O 49 | 0.0115 0.0101 −0.0130 | 2.46 | 12.787 | 13 |
| 20 | O 49 | −0.0111 0.0107 0.0127 | 9.45 | 48.604 | 13 |
| 21 | O 49 | 0.0127 −0.0095 0.0122 | 2.73 | 14.406 | 13 |
| 22 | O 57 | 0.0115 0.0101 −0.0130 | 6.85 | 34.489 | 13 |
| 23 | O 57 | −0.0111 0.0107 0.0127 | 4.30 | 21.130 | 12 |
| 24 | O 57 | 0.0127 −0.0095 0.0122 | 7.05 | 35.249 | 13 |
| 25 | O 65 | 0.0115 0.0101 −0.0130 | 7.07 | 34.523 | 13 |
| 26 | O 65 | −0.0111 0.0107 0.0127 | 2.87 | 15.099 | 13 |
| 27 | O 65 | 0.0127 −0.0095 0.0122 | 7.66 | 38.184 | 13 |
| 28 | O 73 | 0.0115 0.0101 −0.0130 | 6.99 | 35.149 | 13 |
| 29 | O 73 | −0.0111 0.0107 0.0127 | 3.09 | 14.830 | 13 |
| 30 | O 73 | 0.0127 −0.0095 0.0122 | 5.51 | 27.330 | 13 |
| 31 | Zn 81 | 0.0115 0.0101 −0.0130 | 1.97 | 10.366 | 13 |
| 32 | Zn 81 | −0.0111 0.0107 0.0127 | 2.65 | 12.090 | 12 |
| 33 | Zn 81 | 0.0127 −0.0095 0.0122 | 1.98 | 10.439 | 13 |
| 34 | Zn 89 | 0.0115 0.0101 −0.0130 | 1.75 | 9.250 | 13 |
| 35 | Zn 89 | −0.0111 0.0107 0.0127 | 1.85 | 9.230 | 13 |
| 36 | Zn 89 | 0.0127 −0.0095 0.0122 | 1.99 | 8.203 | 13 |
| 37 | H 1 | −0.0115 −0.0101 0.0130 | 5.20 | 25.151 | 13 |
| 38 | H 1 | 0.0111 −0.0107 −0.0127 | 2.65 | 13.782 | 13 |
| 39 | H 1 | −0.0127 0.0095 −0.0122 | 5.06 | 26.009 | 13 |
| 40 | H 9 | −0.0115 −0.0101 0.0130 | 5.29 | 26.699 | 13 |
| 41 | H 9 | 0.0111 −0.0107 −0.0127 | 1.48 | 7.215 | 13 |
| 42 | H 9 | −0.0127 0.0095 −0.0122 | 5.90 | 28.443 | 14 |
| 43 | H 17 | −0.0115 −0.0101 0.0130 | 2.65 | 13.026 | 13 |
| 44 | H 17 | 0.0111 −0.0107 −0.0127 | 5.34 | 27.066 | 13 |
| 45 | H 17 | −0.0127 0.0095 −0.0122 | 2.03 | 10.320 | 13 |
| 46 | N 25 | −0.0115 −0.0101 0.0130 | 13.02 | 65.303 | 13 |
| 47 | N 25 | 0.0111 −0.0107 −0.0127 | 14.19 | 72.063 | 13 |
| 48 | N 25 | −0.0127 0.0095 −0.0122 | 9.91 | 49.457 | 12 |
| 49 | O 33 | −0.0115 −0.0101 0.0130 | 4.20 | 21.678 | 13 |
| 50 | O 33 | 0.0111 −0.0107 −0.0127 | 6.62 | 32.941 | 13 |
| 51 | O 33 | −0.0127 0.0095 −0.0122 | 3.67 | 17.557 | 13 |
| 52 | O 41 | −0.0115 −0.0101 0.0130 | 6.50 | 33.405 | 13 |
| 53 | O 41 | 0.0111 −0.0107 −0.0127 | 7.67 | 36.979 | 13 |
| 54 | O 41 | −0.0127 0.0095 −0.0122 | 2.28 | 11.670 | 13 |
| 55 | O 49 | −0.0115 −0.0101 0.0130 | 2.70 | 12.794 | 13 |
| 56 | O 49 | 0.0111 −0.0107 −0.0127 | 8.81 | 42.629 | 13 |
| 57 | O 49 | −0.0127 0.0095 −0.0122 | 3.05 | 14.328 | 13 |
| 58 | O 57 | −0.0115 −0.0101 0.0130 | 7.13 | 35.205 | 13 |
| 59 | O 57 | 0.0111 −0.0107 −0.0127 | 4.26 | 21.473 | 13 |
| 60 | O 57 | −0.0127 0.0095 −0.0122 | 6.97 | 34.632 | 12 |
| 61 | O 65 | −0.0115 −0.0101 0.0130 | 6.55 | 33.373 | 13 |
| 62 | O 65 | 0.0111 −0.0107 −0.0127 | 3.02 | 14.152 | 13 |
| 63 | O 65 | −0.0127 0.0095 −0.0122 | 8.10 | 40.469 | 13 |
| 64 | O 73 | −0.0115 −0.0101 0.0130 | 7.87 | 39.026 | 13 |
| 65 | O 73 | 0.0111 −0.0107 −0.0127 | 2.89 | 14.904 | 13 |
| 66 | O 73 | −0.0127 0.0095 −0.0122 | 5.11 | 25.596 | 13 |
| 67 | Zn 81 | −0.0115 −0.0101 0.0130 | 2.27 | 10.776 | 13 |
| 68 | Zn 81 | 0.0111 −0.0107 −0.0127 | 2.34 | 12.418 | 13 |
| 69 | Zn 81 | −0.0127 0.0095 −0.0122 | 2.09 | 9.693 | 13 |
| 70 | Zn 89 | −0.0115 −0.0101 0.0130 | 2.00 | 9.259 | 13 |
| 71 | Zn 89 | 0.0111 −0.0107 −0.0127 | 1.95 | 9.471 | 12 |
| 72 | Zn 89 | −0.0127 0.0095 −0.0122 | 1.33 | 8.200 | 13 |

## The run that the report quotes

```
DAV:   7    -0.669964326916E+03   -0.38317E-04   -0.95957E-04  1048   0.452E-01    0.249E-02
DAV:   8    -0.669964310618E+03    0.16298E-04   -0.24203E-04  1264   0.192E-01    0.112E-02
DAV:   9    -0.669964292575E+03    0.18043E-04   -0.11169E-04   864   0.120E-01    0.652E-03
DAV:  10    -0.669964270401E+03    0.22174E-04   -0.20027E-05   768   0.706E-02    0.377E-03
DAV:  11    -0.669964253050E+03    0.17351E-04   -0.49325E-06   560   0.353E-02    0.152E-03
DAV:  12    -0.669964246545E+03    0.65050E-05   -0.12988E-06   504   0.150E-02    0.654E-04
DAV:  13    -0.669964245000E+03    0.15448E-05   -0.11644E-06   496   0.974E-03
   1 F= -.66996425E+03 E0= -.66996425E+03  d E =-.995393E-23
```

```
  FREE ENERGIE OF THE ION-ELECTRON SYSTEM (eV)
  ---------------------------------------------------
  free  energy   TOTEN  =      -669.96424500 eV

  energy  without entropy=     -669.96424500  energy(sigma->0) =     -669.96424500
 POSITION                                       TOTAL-FORCE (eV/Angst)
 -----------------------------------------------------------------------------------
      1.83705      4.46411      2.31387         0.006570     -0.015289     -0.001008
      5.03495      4.46500      2.31344        -0.005428     -0.006272     -0.007418
      2.36025     -0.68960      8.95579        -0.001072     -0.001603     -0.008379
     -1.36085      4.46323      2.31431        -0.000524     -0.001226     -0.009460
      1.78684     -0.91159      2.31174         0.001128     -0.001375     -0.009764
      4.98474     -0.91071      2.31130        -0.000669     -0.001917     -0.008931
      8.18264     -0.90982      2.31087        -0.001177     -0.001229     -0.008752
      4.46154      4.24300     -4.33061        -0.000769     -0.001889     -0.009393
      0.68697      4.89878      4.91262         0.005919      0.000355      0.001705
      3.88487      4.89967      4.91218         0.000510     -0.006636     -0.001205
      7.08277      4.90055      4.91175         0.003217      0.000020      0.005398
     -2.51093      4.89790      4.91305         0.003664      0.000732      0.005778
      6.50936      4.67856     -1.73230        -0.001982     -0.005092      0.003459
      3.83466     -0.47604      4.91005         0.007998     -0.004876     -0.009041
      7.03256     -0.47515      4.90961         0.003200      0.001307      0.004821
      3.31146      4.67767     -1.73187         0.003463      0.000321      0.006229
      0.20959      2.37740      1.67401         0.003006      0.000629     -0.004469
      3.40749      2.37828      1.67357        -0.013277      0.002638      0.048608
      6.60539      2.37917      1.67314        -0.004247      0.000356     -0.000733
      9.80329      2.38005      1.67271        -0.002016      0.000195     -0.002569
      0.25980      7.75310      1.67614        -0.001237      0.000199     -0.003048
      3.45770      7.75399      1.67571        -0.002451      0.000251     -0.002424
      0.78299      2.59939      8.31806        -0.001589      0.002015      0.000556
      3.98090      2.60027      8.31762        -0.005862      0.001459      0.001746
      2.89824      1.74401      3.99381         0.523152      0.658547     -1.038211
      6.10759      1.75495      3.98042        -0.006183      0.006344     -0.016069
      9.30549      1.75583      3.97999        -0.002029     -0.010530     -0.000322
     -0.28821      1.75318      3.98129        -0.007434      0.009578     -0.015287
      2.95990      7.12977      3.98299         0.004944     -0.017702     -0.010911
      0.28519      1.97517     10.62534        -0.000344     -0.012853     -0.001706
      3.48310      1.97605     10.62490        -0.003472     -0.012001      0.005109
     -0.23800      7.12888      3.98342         0.000254     -0.013215     -0.001553
      0.24788      2.11293      0.73187        -0.006663     -0.011035      0.010123
      3.44578      2.11382      0.73144         0.004970     -0.017093     -0.020411
      6.64368      2.11470      0.73100         0.003893     -0.009377      0.007591
      9.84158      2.11559      0.73057        -0.000806     -0.008641      0.009923
      0.29809      7.48864      0.73401        -0.003318     -0.008118      0.010812
      3.49599      7.48953      0.73357         0.002627     -0.007767      0.009202
      0.82128      2.33493      7.37592         0.010927     -0.009685     -0.001257
      4.01919      2.33581      7.37549        -0.012021     -0.014212     -0.005926
      2.40424      1.71491      5.14621        -0.264608     -0.143479      0.473296
      5.60214      1.71579      5.14578        -0.020260     -0.002931      0.015085
      1.88104      6.86862     -1.49570        -0.014585     -0.001211      0.005589
     -0.79366      1.71402      5.14665        -0.013569     -0.003256      0.015330
      8.22664      1.49469     -1.49871        -0.017728      0.000685      0.012496
      5.55193     -3.65991      5.14364        -0.015875     -0.000501      0.006296
      1.83083      1.49292     -1.49784        -0.014713     -0.001745      0.000869
      5.02874      1.49380     -1.49827        -0.014226     -0.001040      0.006206
      3.31531      0.69641      3.46566        -0.103105     -0.104164      0.185706
      6.51321      0.69730      3.46523         0.011672      0.006477      0.008855
      9.71111      0.69818      3.46480         0.012607      0.010048      0.007417
      0.11741      0.69553      3.46610         0.018251      0.002845      0.010068
      3.36552      6.07212      3.46780         0.011221      0.016327      0.013066
      0.69082      0.91752     10.11015         0.012304      0.011607      0.008013
      3.88872      0.91840     10.10971         0.012887      0.009167      0.005652
      0.16762      6.07123      3.46823         0.011421      0.010708      0.008953
      1.80707      4.64601      1.36625        -0.001208      0.007436     -0.004219
      5.00497      4.64689      1.36581         0.011079      0.003380      0.001652
      2.33027     -0.50771      8.00816         0.005179     -0.000051      0.003353
      5.52817     -0.50682      8.00773        -0.001446     -0.001414      0.006060
      1.75686     -0.72970      1.36411         0.001692     -0.005116      0.006063
      4.95476     -0.72882      1.36368         0.005151     -0.004737      0.007514
      8.15266     -0.72793      1.36324         0.003681     -0.006740      0.005591
     11.35057     -0.72705      1.36281         0.001774     -0.004347      0.007661
      0.78628      4.50557      5.79485         0.002011     -0.010214     -0.001944
      3.98418      4.50645      5.79442        -0.010523     -0.004959      0.007830
      7.18209      4.50734      5.79399        -0.004250      0.001441     -0.003050
     -2.41162      4.50468      5.79529        -0.002237     -0.001212     -0.004816
      6.60868      4.28534     -0.85006         0.004204      0.010845     -0.007205
      3.93398     -0.86926      5.79228        -0.010623      0.011794      0.002570
      7.13188     -0.86837      5.79185        -0.006735      0.000364     -0.004527
      3.41078      4.28446     -0.84963        -0.001497      0.003812     -0.007785
      2.98644      2.83992      3.37810        -0.139662     -0.427489      0.326882
      6.18434      2.84081      3.37766         0.009772     -0.006273     -0.000053
      9.38224      2.84169      3.37723         0.004010      0.003721     -0.007894
     -0.21146      2.83904      3.37853        -0.002444     -0.006041     -0.001515
      8.80883      2.61970     -3.26682         0.001934      0.005572     -0.006095
      6.13413     -2.53490      3.37553         0.003704      0.003616     -0.009374
      9.33203     -2.53401      3.37509         0.004330      0.004442     -0.011792
      5.61093      2.61881     -3.26639         0.003431      0.004756     -0.007780
      0.15469      0.20482      0.67583         0.012509      0.006287     -0.003256
      3.35259      0.20571      0.67539         0.006526      0.018223     -0.000618
      6.55049      0.20659      0.67496         0.006092      0.008948      0.000583
      9.74839      0.20748      0.67452         0.009891      0.005257     -0.003501
      0.20490      5.58053      0.67796         0.016735      0.001112     -0.001197
      3.40280      5.58141      0.67753         0.004061     -0.002747      0.002175
      0.72809      0.42681      7.31988        -0.003193     -0.005791      0.009942
      3.92600      0.42770      7.31944         0.020063     -0.008776      0.013262
      2.39825      3.36851      6.43701        -0.007275      0.064015      0.023602
      5.59615      3.36940      6.43658        -0.001202      0.009625     -0.017381
      1.87505      8.52223     -0.20490        -0.008980      0.007681     -0.009498
     -0.79965      3.36763      6.43745        -0.018438      0.011476     -0.008531
      8.22064      3.14829     -0.20791        -0.010007     -0.002311     -0.008781
      5.54594     -2.00631      6.43444        -0.001920      0.003974     -0.008781
      1.82484      3.14652     -0.20704        -0.001813      0.005221      0.000956
      5.02274      3.14741     -0.20747        -0.020944      0.000373     -0.001813
 -----------------------------------------------------------------------------------
    total drift:                                0.006737      0.001213     -0.009869
```

## Frequencies at the wave vectors that the supercell holds, in THz

(0.000, 0.500, 0.500): 1.37 1.65 2.14 2.25 2.51 3.20 3.68 4.61 4.83 5.05 5.28 6.43 7.87 8.69 9.46 10.61 11.93 13.03 13.06 14.44 16.82 19.64 21.89 22.06 22.42 23.07 24.11 25.32 26.49 31.58 32.57 41.14 44.32 103.38 108.24 112.02

(0.250, 0.500, 0.000): 1.43 2.53 2.89 3.05 3.44 3.74 3.96 4.52 4.88 5.31 5.87 7.22 7.85 9.07 10.00 11.65 12.01 12.56 13.53 14.76 16.47 18.76 21.89 22.05 23.51 24.14 24.47 25.90 26.52 31.36 32.49 40.38 43.53 102.92 107.99 111.94

(0.250, 0.000, 0.500): 1.55 2.35 2.59 3.03 3.44 3.52 4.01 4.45 5.05 5.55 5.93 7.25 8.15 8.97 10.27 11.32 11.72 12.52 13.44 14.87 16.45 18.11 21.88 22.04 23.56 24.34 24.92 25.49 26.61 31.34 32.48 41.04 42.90 103.18 108.04 112.01

(0.500, 0.500, 0.500): 1.68 2.66 2.89 3.31 3.66 4.21 4.31 4.52 4.96 5.71 6.75 7.04 8.09 9.52 10.51 11.64 12.25 12.91 13.27 15.28 16.22 17.98 21.89 22.01 24.04 24.59 25.19 25.96 27.46 31.24 32.43 40.06 42.58 102.80 107.86 111.91

(0.500, 0.000, 0.000): 1.83 2.58 2.90 3.97 4.02 4.35 4.45 4.70 5.37 5.60 6.84 7.28 8.01 9.79 10.41 11.37 11.93 12.47 13.27 15.30 16.41 18.02 21.90 22.02 24.30 24.83 25.22 25.83 27.37 31.15 32.47 40.24 42.19 102.82 107.88 111.91
